# A search under pressure: LiAgH2O2

DFT here is VASP in r²SCAN+rVV10.

S191 at 20 GPa, as DFT relaxed it:
P21/c; a 6.359, b 5.437, c 4.930, α 90.0, β 94.8, γ 90.0
Li 4e 0.451 0.837 0.238
Ag 4e 0.987 0.868 0.751
H 4e 0.310 0.019 0.571
H 4e 0.305 0.419 0.451
O 4e 0.696 0.407 0.607
O 4e 0.328 0.379 0.910
Li has 5 O at 1.83–2.15 Å; Ag has 2 O at 2.09 Å; H has 1 O at 0.98 Å; Ag–Ag contacts of 2.72 Å.

VASP's OSZICAR for S191 at 20 GPa, and the stress from its OUTCAR, to which the script adds a correction for the finite basis (the Pulay stress):
       N       E                     dE             d eps       ncg     rms          rms(c)
DAV:   1    -0.189942961783E+03   -0.18994E+03   -0.26840E+00  8536   0.131E+01    0.238E+00
DAV:   2    -0.189912719931E+03    0.30242E-01   -0.18212E-01 11448   0.422E+00    0.138E+00
DAV:   3    -0.189909542684E+03    0.31772E-02   -0.32304E-02 10720   0.107E+00    0.531E-01
DAV:   4    -0.189908811741E+03    0.73094E-03   -0.50512E-03 10640   0.773E-01    0.164E-01
DAV:   5    -0.189908565996E+03    0.24575E-03   -0.54048E-04 11136   0.249E-01    0.468E-02
DAV:   6    -0.189908600626E+03   -0.34630E-04   -0.15895E-04  9536   0.825E-02    0.263E-02
DAV:   7    -0.189908574615E+03    0.26012E-04   -0.10624E-05  6168   0.582E-02    0.430E-03
DAV:   8    -0.189908577288E+03   -0.26728E-05   -0.68098E-06  4936   0.202E-02
   1 F= -.18990858E+03 E0= -.18990858E+03  d E =-.128174E-18
  in kB     193.50429   193.74551   193.34555     0.00000     0.00000     0.09119
  external pressure =      193.53 kB  Pullay stress =        0.00 kB

S182 at 20 GPa, as DFT relaxed it:
P-1; a 4.934, b 5.434, c 6.803, α 103.2, β 106.3, γ 90.1
Li 2i 0.737 0.151 0.453
Li 2i 0.239 0.327 0.455
Ag 2i 0.492 0.243 0.985
Ag 1c 0.000 0.500 0.000
Ag 1a 0.000 0.000 0.000
H 2i 0.165 0.537 0.697
H 2i 0.665 0.070 0.686
H 2i 0.046 0.139 0.692
H 2i 0.553 0.475 0.698
O 2i 0.510 0.353 0.304
O 2i 0.988 0.964 0.689
O 2i 0.496 0.167 0.672
O 2i 0.006 0.567 0.321
Li has 6 O at 1.83–2.19 Å; Ag has 2 O at 2.07–2.12 Å; H has 1 O at 0.98–0.99 Å; Ag–Ag contacts of 2.70–2.75 Å.

VASP's OSZICAR for S182 at 20 GPa, and the stress from its OUTCAR, to which the script adds a correction for the finite basis (the Pulay stress):
       N       E                     dE             d eps       ncg     rms          rms(c)
DAV:   1    -0.189929279640E+03   -0.18993E+03   -0.27684E+00 13280   0.135E+01    0.241E+00
DAV:   2    -0.189898428070E+03    0.30852E-01   -0.19240E-01 17792   0.462E+00    0.141E+00
DAV:   3    -0.189895381316E+03    0.30468E-02   -0.34583E-02 15992   0.125E+00    0.551E-01
DAV:   4    -0.189894580026E+03    0.80129E-03   -0.44924E-03 16040   0.782E-01    0.189E-01
DAV:   5    -0.189894447078E+03    0.13295E-03   -0.52155E-04 16016   0.253E-01    0.518E-02
DAV:   6    -0.189894460184E+03   -0.13106E-04   -0.97712E-05 16208   0.828E-02    0.290E-02
DAV:   7    -0.189894456693E+03    0.34904E-05   -0.83115E-06  9096   0.547E-02
   1 F= -.18989446E+03 E0= -.18989446E+03  d E =-.375248E-28
  in kB     193.14678   192.08455   192.24479     0.15863     0.76741    -0.38855
  external pressure =      192.49 kB  Pullay stress =        0.00 kB

P1 at 20 GPa, as DFT relaxed it:
P-1; a 4.917, b 6.365, c 8.173, α 88.2, β 90.0, γ 85.0
Li 2i 0.741 0.052 0.780
Li 2i 0.240 0.050 0.892
Li 2i 0.756 0.027 0.443
Ag 2i 0.252 0.524 0.755
Ag 2i 0.751 0.517 0.911
Ag 2i 0.249 0.492 0.422
H 2i 0.045 0.806 0.946
H 2i 0.065 0.209 0.660
H 2i 0.571 0.192 0.013
H 2i 0.536 0.820 0.710
H 2i 0.935 0.824 0.673
H 2i 0.471 0.210 0.621
O 2i 0.085 0.839 0.749
O 2i 0.895 0.199 0.939
O 2i 0.391 0.206 0.729
O 2i 0.587 0.831 0.918
O 2i 0.096 0.805 0.407
O 2i 0.396 0.173 0.403
Li has 5 O at 1.83–2.12 Å; Ag has 2 O at 2.07–2.10 Å; H has 1 O at 0.97–0.98 Å; Ag–Ag contacts of 2.73–2.74 Å.

VASP's OSZICAR for P1 at 20 GPa, and the stress from its OUTCAR, to which the script adds a correction for the finite basis (the Pulay stress):
       N       E                     dE             d eps       ncg     rms          rms(c)
DAV:   1    -0.284788761526E+03   -0.28479E+03   -0.45071E+00 12192   0.134E+01    0.299E+00
DAV:   2    -0.284739986694E+03    0.48775E-01   -0.30771E-01 14960   0.425E+00    0.175E+00
DAV:   3    -0.284735570929E+03    0.44158E-02   -0.65449E-02 13960   0.155E+00    0.646E-01
DAV:   4    -0.284734001404E+03    0.15695E-02   -0.10212E-02 13824   0.110E+00    0.247E-01
DAV:   5    -0.284733787661E+03    0.21374E-03   -0.14146E-03 14024   0.416E-01    0.721E-02
DAV:   6    -0.284733795674E+03   -0.80136E-05   -0.29700E-04 15664   0.108E-01    0.402E-02
DAV:   7    -0.284733803580E+03   -0.79058E-05   -0.18614E-05  7936   0.552E-02
   1 F= -.28473380E+03 E0= -.28473380E+03  d E =-.321912E-45
  in kB     192.57491   192.06569   191.83871    -0.36808    -0.14151    -0.15269
  external pressure =      192.16 kB  Pullay stress =        0.00 kB

S2 at 20 GPa, as DFT relaxed it:
P21/c; a 6.877, b 5.455, c 5.028, α 90.0, β 111.0, γ 90.0
Li 4e 0.893 0.662 0.516
Ag 4e 0.482 0.620 0.740
H 4e 0.825 0.453 0.106
H 4e 0.815 0.098 0.270
O 4e 0.206 0.080 0.706
O 4e 0.828 0.116 0.788
Li has 4 O at 1.77–1.86 Å; Ag has 2 O at 2.08 Å; H has 1 O at 0.98–1.00 Å; Ag–Ag contacts of 2.74 Å.

VASP's OSZICAR for S2 at 20 GPa, and the stress from its OUTCAR, to which the script adds a correction for the finite basis (the Pulay stress):
       N       E                     dE             d eps       ncg     rms          rms(c)
DAV:   1    -0.190445294966E+03   -0.19045E+03   -0.28228E+00  8576   0.132E+01    0.233E+00
DAV:   2    -0.190415491422E+03    0.29804E-01   -0.17059E-01 11376   0.369E+00    0.129E+00
DAV:   3    -0.190408556452E+03    0.69350E-02   -0.29036E-02 10752   0.106E+00    0.426E-01
DAV:   4    -0.190406859496E+03    0.16970E-02   -0.56211E-03 10464   0.774E-01    0.146E-01
DAV:   5    -0.190406179941E+03    0.67955E-03   -0.56493E-04 10824   0.216E-01    0.385E-02
DAV:   6    -0.190406147066E+03    0.32876E-04   -0.12095E-04  9856   0.702E-02    0.223E-02
DAV:   7    -0.190406081664E+03    0.65402E-04   -0.61581E-06  5928   0.416E-02    0.457E-03
DAV:   8    -0.190406093875E+03   -0.12211E-04   -0.56180E-06  4832   0.204E-02    0.209E-03
DAV:   9    -0.190406102657E+03   -0.87825E-05   -0.25400E-06  4552   0.177E-02    0.148E-03
DAV:  10    -0.190406104635E+03   -0.19781E-05   -0.12524E-06  4256   0.988E-03
   1 F= -.19040610E+03 E0= -.19040610E+03  d E =-.319580E-25
  in kB     192.31647   192.99904   194.30117     0.00000     0.00000     0.33797
  external pressure =      193.21 kB  Pullay stress =        0.00 kB

Ag3O at 20 GPa, as DFT relaxed it:
P-31m; a 5.013, b 5.013, c 4.883, α 90.0, β 90.0, γ 120.0
Ag 6k 0.686 0.686 0.217
O 2d 0.667 0.333 0.500
Ag has 2 O at 2.21 Å; Ag–Ag contacts of 2.64–2.73 Å.

VASP's OSZICAR for Ag3O at 20 GPa, and the stress from its OUTCAR, to which the script adds a correction for the finite basis (the Pulay stress):
       N       E                     dE             d eps       ncg     rms          rms(c)
DAV:   1    -0.124651583979E+03   -0.12465E+03   -0.25315E+00 11452   0.140E+01    0.227E+00
DAV:   2    -0.124548824901E+03    0.10276E+00   -0.43625E-01 14496   0.858E+00    0.106E+00
DAV:   3    -0.124546582466E+03    0.22424E-02   -0.39162E-02 12484   0.280E+00    0.637E-01
DAV:   4    -0.124544294205E+03    0.22883E-02   -0.66114E-03 12232   0.624E-01    0.200E-01
DAV:   5    -0.124544022425E+03    0.27178E-03   -0.82153E-04 13008   0.372E-01    0.458E-02
DAV:   6    -0.124544004678E+03    0.17747E-04   -0.13236E-04 13528   0.168E-01    0.195E-02
DAV:   7    -0.124544018549E+03   -0.13871E-04   -0.12617E-05  9076   0.441E-02    0.648E-03
DAV:   8    -0.124544023417E+03   -0.48676E-05   -0.25233E-06  5184   0.185E-02    0.642E-04
DAV:   9    -0.124544023533E+03   -0.11650E-06   -0.13239E-06  4980   0.136E-02
   1 F= -.12454402E+03 E0= -.12454097E+03  d E =-.610568E-02
  in kB     187.33201   187.33201   188.95730     0.00000     0.00000     0.00000
  external pressure =      187.87 kB  Pullay stress =        0.00 kB

AgO at 20 GPa, as DFT relaxed it:
P21/c; a 5.490, b 3.040, c 5.502, α 90.0, β 102.3, γ 90.0
Ag 2d 0.500 0.000 0.500
Ag 2a 0.000 0.000 0.000
O 4e 0.233 0.620 0.259
Ag has 4 O at 2.06–2.28 Å.

VASP's OSZICAR for AgO at 20 GPa, and the stress from its OUTCAR, to which the script adds a correction for the finite basis (the Pulay stress):
       N       E                     dE             d eps       ncg     rms          rms(c)
DAV:   1    -0.993587502314E+02   -0.99359E+02   -0.46654E+00 21626   0.402E+01    0.575E+00
DAV:   2    -0.992531421448E+02    0.10561E+00   -0.70575E+00 23240   0.501E+01    0.517E+00
DAV:   3    -0.988389172481E+02    0.41422E+00   -0.94664E-01 22327   0.240E+01    0.116E+00
DAV:   4    -0.988422234640E+02   -0.33062E-02   -0.15330E-01 22944   0.506E+00    0.509E-01
DAV:   5    -0.988428939358E+02   -0.67047E-03   -0.11808E-02 23057   0.117E+00    0.346E-01
DAV:   6    -0.988417287319E+02    0.11652E-02   -0.20577E-03 22984   0.905E-01    0.135E-01
DAV:   7    -0.988416853260E+02    0.43406E-04   -0.14371E-03 22864   0.522E-01    0.502E-02
DAV:   8    -0.988416655379E+02    0.19788E-04   -0.30435E-04 22792   0.333E-01    0.237E-02
DAV:   9    -0.988416676198E+02   -0.20819E-05   -0.33954E-05 20888   0.901E-02    0.140E-02
DAV:  10    -0.988416698940E+02   -0.22742E-05   -0.55716E-06 10216   0.390E-02
   1 F= -.98841670E+02 E0= -.98836298E+02  d E =-.107431E-01
  in kB     187.21844   190.24655   191.63424     0.00000     0.00000     1.73124
  external pressure =      189.70 kB  Pullay stress =        0.00 kB

LiHO at 20 GPa, as DFT relaxed it:
Pbcm; a 2.675, b 4.808, c 4.977, α 90.0, β 90.0, γ 90.0
Li 4c 0.166 0.750 0.000
H 4d 0.569 0.540 0.250
O 4d 0.726 0.577 0.750
Li has 6 O at 1.90–2.12 Å; H has 1 O at 0.97 Å.

VASP's OSZICAR for LiHO at 20 GPa, and the stress from its OUTCAR, to which the script adds a correction for the finite basis (the Pulay stress):
       N       E                     dE             d eps       ncg     rms          rms(c)
DAV:   1    -0.714698426061E+02   -0.71470E+02   -0.71451E-01  3960   0.819E+00    0.186E+00
DAV:   2    -0.714597554320E+02    0.10087E-01   -0.60114E-02  5472   0.238E+00    0.944E-01
DAV:   3    -0.714589850117E+02    0.77042E-03   -0.81308E-03  5192   0.644E-01    0.328E-01
DAV:   4    -0.714588472624E+02    0.13775E-03   -0.12507E-03  5296   0.459E-01    0.790E-02
DAV:   5    -0.714587540431E+02    0.93219E-04   -0.17572E-04  5416   0.162E-01    0.182E-02
DAV:   6    -0.714587423570E+02    0.11686E-04   -0.16359E-05  4408   0.322E-02    0.936E-03
DAV:   7    -0.714587404774E+02    0.18797E-05   -0.22314E-06  2520   0.222E-02
   1 F= -.71458740E+02 E0= -.71458740E+02  d E =-.303176E-45
  in kB     197.01458   196.67842   196.59126    -0.00000     0.00000     0.00000
  external pressure =      196.76 kB  Pullay stress =        0.00 kB

H2O at 20 GPa, as DFT relaxed it:
P42nm; a 3.015, b 3.015, c 2.916, α 90.0, β 90.0, γ 90.0
H 4c 0.813 0.187 0.622
O 2a 0.000 0.000 0.828
H has 1 O at 1.00 Å.

VASP's OSZICAR for H2O at 20 GPa, and the stress from its OUTCAR, to which the script adds a correction for the finite basis (the Pulay stress):
       N       E                     dE             d eps       ncg     rms          rms(c)
DAV:   1    -0.310711707611E+02   -0.31071E+02   -0.42914E-01  4800   0.432E+00    0.381E-01
DAV:   2    -0.310708411759E+02    0.32959E-03   -0.97022E-03  7200   0.580E-01    0.232E-01
DAV:   3    -0.310710594829E+02   -0.21831E-03   -0.10551E-03  4864   0.172E-01    0.809E-02
DAV:   4    -0.310711341501E+02   -0.74667E-04   -0.20246E-04  7072   0.115E-01    0.122E-02
DAV:   5    -0.310711342654E+02   -0.11538E-06   -0.94158E-06  4992   0.206E-02
   1 F= -.31071134E+02 E0= -.31071134E+02  d E =-.535682E-43
  in kB     191.44069   191.44069   191.98501     0.00000     0.00000     0.00000
  external pressure =      191.62 kB  Pullay stress =        0.00 kB
